# Thermal expansion and heat capacity: VCo5F20, polymorph S3

The nominal charges in VCo5F20 are V +5, Co +3 and F -1.

Thermal expansion and heat capacity of polymorph S3, from harmonic phonons in the learned potential
| At 300 K | Value | Error bar | The bar covers |
| --- | --- | --- | --- |
| Volume expansion, first order (10⁻⁶/K) | 75.1 | ±12.3 | supercell, mesh and strain; the two theories |
| Grüneisen parameter, αBV/Cv | 0.54 | ±0.09 | supercell, mesh and strain; the two theories |
| Cp (J/(K mol of atoms)) | 20.56 | ±0.08 | supercell, mesh and strain; the expansion's bar |
| Vibrational entropy (J/(K mol of atoms)) | 23.15 | ±0.05 | supercell, mesh and strain |
| Static bulk modulus (GPa) | 18.3 | ±0.1 | supercell, mesh and strain |
| Cp (J/(g K)) | 0.737 | ±0.003 | supercell, mesh and strain; the expansion's bar |
| Debye temperature of the hot limit, from the mean square frequency (K) | 671 | not calculated | nothing |

Linear expansion of S3 at 300 K, to first order (10⁻⁶/K)
| Run | Along a | Along b | Along c | Least principal value | Middle | Greatest |
| --- | --- | --- | --- | --- | --- | --- |
| Main | −1.0 | 27.7 | 44.4 | −2.2 | 27.0 | 50.3 |
| Repeated with other settings | −0.8 | 28.5 | 44.9 | −1.8 | 28.0 | 49.8 |

Against temperature
| T (K) | Volume expansion, first order (10⁻⁶/K) | Volume expansion, quasi-harmonic over volume (10⁻⁶/K) | Cp, first order (J/(g K)) | Bulk modulus, quasi-harmonic over volume (GPa) |
| --- | --- | --- | --- | --- |
| 100 | 52.9 | 57.2 | 0.343 | 16.4 |
| 200 | 69.0 | none | 0.610 | none |
| 300 | 75.1 | none | 0.737 | none |
| 400 | 77.8 | none | 0.802 | none |
| 600 | 80.0 | none | 0.864 | none |

Sources of the error bar on the first-order volume expansion of S3, added in quadrature
| Source | Arithmetic | Change (10⁻⁶/K) |
| --- | --- | --- |
| supercell, mesh and strain | 76.05 − 75.08 | 0.97 |
| the two theories | (69.18 − 63.05) × 300/150 | 12.26 |

Limits and warnings
No bar covers anharmonicity beyond the quasi-harmonic level or the functional's error.
For these phonons DFT's structure of S3 was relaxed afresh in the learned potential, which changed it by 0.5% in volume and up to 0.57 Å in an atom's place. The phonons are those of the result, which can differ from the search's structure too.
With the force constants interpolated between the supercell's own wave vectors, S3 has imaginary modes down to 0.12i THz, which are left out of any sum that meets them. At q = (0, 0, 1/2) in the conventional cell's reciprocal axes, interpolation gives 0.12i THz, and a supercell that holds that wave vector gives 0.30 THz. So that mode is an artefact of the interpolation.
The potential has no spins, so magnetic order, its heat capacity and its coupling to the lattice are left out.
In S3 45% of the rms force at 600 K isn't harmonic, so its values at that temperature and above are rough.
No separate long-range electric term is added to the phonons, so the splitting of longitudinal from transverse optical modes is missing at Γ and rough near it.
Values above room temperature assume that the phase survives. The electrons' heat capacity is left out.

Wall time and hardware
The relaxation and the phonons at rest, under strain and at each volume, with their tests, in the learned potential, for S3 (52 atoms in the cell): 20 s on one H100 and 20 CPU cores, both shared with up to five other calculations.


Relaxed in the learned potential, S3 has the same structure as S1, with no atom over 0.01 Å from its counterpart. So these values
  are that one structure's, and can't tell those polymorphs apart.